# Phonons of Dy2Au5F21 in DFT: Dy3Au4F13

Calculated with VASP (r²SCAN+rVV10) and phonopy.

## The displacements

| Run | Atom | Displacement (Å) | Energy above the undisplaced cell (meV) | Restoring force over displacement (eV/Å²) | Electronic steps |
| --- | --- | --- | --- | --- | --- |
| 1 | F 1 | 0.0200 0.0002 0.0002 | 1.41 | 6.607 | 10 |
| 2 | F 1 | 0.0011 0.0200 0.0000 | 2.15 | 10.255 | 10 |
| 3 | F 1 | 0.0011 0.0003 0.0200 | 2.66 | 12.784 | 10 |
| 4 | F 3 | 0.0200 0.0002 0.0002 | 4.07 | 20.427 | 10 |
| 5 | F 3 | 0.0011 0.0200 0.0000 | 1.17 | 5.434 | 10 |
| 6 | F 3 | 0.0011 0.0003 0.0200 | 0.74 | 3.717 | 10 |
| 7 | F 5 | 0.0200 0.0002 0.0002 | 2.57 | 13.428 | 10 |
| 8 | F 5 | 0.0011 0.0200 0.0000 | 1.00 | 4.905 | 10 |
| 9 | F 5 | 0.0011 0.0003 0.0200 | 2.42 | 11.541 | 10 |
| 10 | F 7 | 0.0200 0.0002 0.0002 | 1.74 | 8.360 | 10 |
| 11 | F 7 | 0.0011 0.0200 0.0000 | 1.49 | 7.017 | 10 |
| 12 | F 7 | 0.0011 0.0003 0.0200 | 2.23 | 11.580 | 10 |
| 13 | F 9 | 0.0200 0.0002 0.0002 | 2.47 | 11.742 | 10 |
| 14 | F 9 | 0.0011 0.0200 0.0000 | 0.49 | 2.239 | 10 |
| 15 | F 9 | 0.0011 0.0003 0.0200 | 3.34 | 15.356 | 10 |
| 16 | F 11 | 0.0200 0.0002 0.0002 | 3.83 | 20.069 | 8 |
| 17 | F 11 | 0.0011 0.0200 0.0000 | 0.94 | 4.799 | 8 |
| 18 | F 11 | 0.0011 0.0003 0.0200 | 0.91 | 4.522 | 10 |
| 19 | F 13 | 0.0200 0.0002 0.0002 | 2.01 | 10.419 | 10 |
| 20 | F 13 | 0.0011 0.0200 0.0000 | 1.40 | 6.960 | 10 |
| 21 | F 13 | 0.0011 0.0003 0.0200 | 2.63 | 13.302 | 10 |
| 22 | F 15 | 0.0200 0.0002 0.0002 | 2.12 | 10.237 | 10 |
| 23 | F 15 | 0.0011 0.0200 0.0000 | 1.58 | 7.992 | 10 |
| 24 | F 15 | 0.0011 0.0003 0.0200 | 2.25 | 11.456 | 8 |
| 25 | F 17 | 0.0200 0.0002 0.0002 | 1.07 | 5.396 | 10 |
| 26 | F 17 | 0.0011 0.0200 0.0000 | 3.86 | 20.019 | 8 |
| 27 | F 17 | 0.0011 0.0003 0.0200 | 0.98 | 2.916 | 10 |
| 28 | F 19 | 0.0200 0.0002 0.0002 | 2.79 | 13.846 | 10 |
| 29 | F 19 | 0.0011 0.0200 0.0000 | 0.59 | 3.134 | 10 |
| 30 | F 19 | 0.0011 0.0003 0.0200 | 2.24 | 11.800 | 10 |
| 31 | F 21 | 0.0200 0.0002 0.0002 | 1.38 | 7.228 | 10 |
| 32 | F 21 | 0.0011 0.0200 0.0000 | 1.46 | 7.512 | 10 |
| 33 | F 21 | 0.0011 0.0003 0.0200 | 3.02 | 15.098 | 10 |
| 34 | F 23 | 0.0200 0.0002 0.0002 | 1.68 | 8.653 | 10 |
| 35 | F 23 | 0.0011 0.0200 0.0000 | 1.05 | 5.500 | 10 |
| 36 | F 23 | 0.0011 0.0003 0.0200 | 3.10 | 15.586 | 10 |
| 37 | F 25 | 0.0200 0.0002 0.0002 | 4.43 | 22.915 | 8 |
| 38 | F 25 | 0.0011 0.0200 0.0000 | 0.67 | 3.560 | 10 |
| 39 | F 25 | 0.0011 0.0003 0.0200 | 0.67 | 3.720 | 10 |
| 40 | F 27 | 0.0200 0.0002 0.0002 | 1.12 | 5.632 | 10 |
| 41 | F 27 | 0.0011 0.0200 0.0000 | 2.03 | 9.879 | 10 |
| 42 | F 27 | 0.0011 0.0003 0.0200 | 3.07 | 15.087 | 10 |
| 43 | F 29 | 0.0200 0.0002 0.0002 | 0.48 | 2.723 | 10 |
| 44 | F 29 | 0.0011 0.0200 0.0000 | 3.42 | 17.843 | 10 |
| 45 | F 29 | 0.0011 0.0003 0.0200 | 1.75 | 7.382 | 10 |
| 46 | F 31 | 0.0200 0.0002 0.0002 | 1.15 | 5.633 | 10 |
| 47 | F 31 | 0.0011 0.0200 0.0000 | 3.45 | 16.636 | 10 |
| 48 | F 31 | 0.0011 0.0003 0.0200 | 1.56 | 6.788 | 10 |
| 49 | F 33 | 0.0200 0.0002 0.0002 | 0.57 | 3.244 | 8 |
| 50 | F 33 | 0.0011 0.0200 0.0000 | 4.87 | 24.878 | 10 |
| 51 | F 33 | 0.0011 0.0003 0.0200 | 0.51 | 2.680 | 10 |
| 52 | F 35 | 0.0200 0.0002 0.0002 | 1.93 | 9.616 | 10 |
| 53 | F 35 | 0.0011 0.0200 0.0000 | 1.80 | 8.627 | 10 |
| 54 | F 35 | 0.0011 0.0003 0.0200 | 2.06 | 11.049 | 10 |
| 55 | F 37 | 0.0200 0.0002 0.0002 | 4.11 | 20.189 | 10 |
| 56 | F 37 | 0.0011 0.0200 0.0000 | 0.91 | 4.709 | 10 |
| 57 | F 37 | 0.0011 0.0003 0.0200 | 0.93 | 4.760 | 10 |
| 58 | F 39 | 0.0200 0.0002 0.0002 | 2.15 | 11.416 | 10 |
| 59 | F 39 | 0.0011 0.0200 0.0000 | 0.45 | 2.517 | 10 |
| 60 | F 39 | 0.0011 0.0003 0.0200 | 2.68 | 14.237 | 10 |
| 61 | F 41 | 0.0200 0.0002 0.0002 | 2.08 | 10.417 | 10 |
| 62 | F 41 | 0.0011 0.0200 0.0000 | 2.25 | 11.308 | 10 |
| 63 | F 41 | 0.0011 0.0003 0.0200 | 0.77 | 3.858 | 10 |
| 64 | F 42 | 0.0200 0.0002 0.0002 | 1.70 | 8.537 | 10 |
| 65 | F 42 | 0.0011 0.0200 0.0000 | 2.25 | 11.298 | 10 |
| 66 | F 42 | 0.0011 0.0003 0.0200 | 1.06 | 5.284 | 10 |
| 67 | Dy 43 | 0.0200 0.0002 0.0002 | 2.74 | 13.843 | 10 |
| 68 | Dy 43 | 0.0011 0.0200 0.0000 | 3.40 | 16.620 | 10 |
| 69 | Dy 43 | 0.0011 0.0003 0.0200 | 2.69 | 13.499 | 10 |
| 70 | Dy 45 | 0.0200 0.0002 0.0002 | 2.44 | 12.537 | 10 |
| 71 | Dy 45 | 0.0011 0.0200 0.0000 | 3.29 | 16.634 | 8 |
| 72 | Dy 45 | 0.0011 0.0003 0.0200 | 2.44 | 12.230 | 10 |
| 73 | Au 47 | 0.0200 0.0002 0.0002 | 5.48 | 27.433 | 10 |
| 74 | Au 47 | 0.0011 0.0200 0.0000 | 6.62 | 33.304 | 10 |
| 75 | Au 47 | 0.0011 0.0003 0.0200 | 8.89 | 44.582 | 10 |
| 76 | Au 49 | 0.0200 0.0002 0.0002 | 6.79 | 34.817 | 10 |
| 77 | Au 49 | 0.0011 0.0200 0.0000 | 4.72 | 23.279 | 10 |
| 78 | Au 49 | 0.0011 0.0003 0.0200 | 9.30 | 46.933 | 10 |
| 79 | Au 51 | 0.0200 0.0002 0.0002 | 9.49 | 47.277 | 10 |
| 80 | Au 51 | 0.0011 0.0200 0.0000 | 2.20 | 11.173 | 10 |
| 81 | Au 51 | 0.0011 0.0003 0.0200 | 9.86 | 49.162 | 10 |
| 82 | Au 53 | 0.0200 0.0002 0.0002 | 8.89 | 44.589 | 10 |
| 83 | Au 53 | 0.0011 0.0200 0.0000 | 9.28 | 46.364 | 10 |
| 84 | Au 53 | 0.0011 0.0003 0.0200 | 3.00 | 14.983 | 10 |
| 85 | Au 55 | 0.0200 0.0002 0.0002 | 8.69 | 43.987 | 10 |
| 86 | Au 55 | 0.0011 0.0200 0.0000 | 7.88 | 39.670 | 10 |
| 87 | Au 55 | 0.0011 0.0003 0.0200 | 4.58 | 22.535 | 10 |
| 88 | F 1 | −0.0200 −0.0002 −0.0002 | 1.21 | 6.508 | 10 |
| 89 | F 1 | −0.0011 −0.0200 −0.0000 | 2.01 | 10.594 | 8 |
| 90 | F 1 | −0.0011 −0.0003 −0.0200 | 2.66 | 13.782 | 10 |
| 91 | F 3 | −0.0200 −0.0002 −0.0002 | 3.75 | 18.692 | 10 |
| 92 | F 3 | −0.0011 −0.0200 −0.0000 | 1.04 | 5.659 | 10 |
| 93 | F 3 | −0.0011 −0.0003 −0.0200 | 0.74 | 3.748 | 10 |
| 94 | F 5 | −0.0200 −0.0002 −0.0002 | 2.69 | 12.819 | 10 |
| 95 | F 5 | −0.0011 −0.0200 −0.0000 | 0.95 | 4.834 | 10 |
| 96 | F 5 | −0.0011 −0.0003 −0.0200 | 2.27 | 11.703 | 10 |
| 97 | F 7 | −0.0200 −0.0002 −0.0002 | 1.62 | 8.395 | 10 |
| 98 | F 7 | −0.0011 −0.0200 −0.0000 | 1.32 | 6.967 | 10 |
| 99 | F 7 | −0.0011 −0.0003 −0.0200 | 2.36 | 11.362 | 10 |
| 100 | F 9 | −0.0200 −0.0002 −0.0002 | 2.36 | 12.409 | 10 |
| 101 | F 9 | −0.0011 −0.0200 −0.0000 | 0.40 | 2.097 | 10 |
| 102 | F 9 | −0.0011 −0.0003 −0.0200 | 3.05 | 16.610 | 10 |
| 103 | F 11 | −0.0200 −0.0002 −0.0002 | 3.81 | 18.176 | 10 |
| 104 | F 11 | −0.0011 −0.0200 −0.0000 | 0.94 | 4.644 | 10 |
| 105 | F 11 | −0.0011 −0.0003 −0.0200 | 0.98 | 4.782 | 10 |
| 106 | F 13 | −0.0200 −0.0002 −0.0002 | 2.25 | 10.916 | 10 |
| 107 | F 13 | −0.0011 −0.0200 −0.0000 | 1.39 | 6.932 | 10 |
| 108 | F 13 | −0.0011 −0.0003 −0.0200 | 2.71 | 13.421 | 10 |
| 109 | F 15 | −0.0200 −0.0002 −0.0002 | 2.04 | 10.622 | 10 |
| 110 | F 15 | −0.0011 −0.0200 −0.0000 | 1.64 | 8.106 | 10 |
| 111 | F 15 | −0.0011 −0.0003 −0.0200 | 2.38 | 11.776 | 10 |
| 112 | F 17 | −0.0200 −0.0002 −0.0002 | 1.10 | 5.448 | 10 |
| 113 | F 17 | −0.0011 −0.0200 −0.0000 | 3.88 | 18.640 | 10 |
| 114 | F 17 | −0.0011 −0.0003 −0.0200 | 0.18 | 3.299 | 10 |
| 115 | F 19 | −0.0200 −0.0002 −0.0002 | 2.93 | 14.741 | 10 |
| 116 | F 19 | −0.0011 −0.0200 −0.0000 | 0.71 | 3.236 | 10 |
| 117 | F 19 | −0.0011 −0.0003 −0.0200 | 2.40 | 11.558 | 10 |
| 118 | F 21 | −0.0200 −0.0002 −0.0002 | 1.51 | 7.327 | 10 |
| 119 | F 21 | −0.0011 −0.0200 −0.0000 | 1.57 | 7.582 | 10 |
| 120 | F 21 | −0.0011 −0.0003 −0.0200 | 2.85 | 14.294 | 10 |
| 121 | F 23 | −0.0200 −0.0002 −0.0002 | 1.83 | 8.990 | 10 |
| 122 | F 23 | −0.0011 −0.0200 −0.0000 | 1.18 | 5.605 | 10 |
| 123 | F 23 | −0.0011 −0.0003 −0.0200 | 3.11 | 15.239 | 10 |
| 124 | F 25 | −0.0200 −0.0002 −0.0002 | 4.36 | 21.113 | 10 |
| 125 | F 25 | −0.0011 −0.0200 −0.0000 | 0.64 | 3.418 | 8 |
| 126 | F 25 | −0.0011 −0.0003 −0.0200 | 0.87 | 3.901 | 10 |
| 127 | F 27 | −0.0200 −0.0002 −0.0002 | 1.12 | 5.637 | 10 |
| 128 | F 27 | −0.0011 −0.0200 −0.0000 | 1.96 | 10.129 | 10 |
| 129 | F 27 | −0.0011 −0.0003 −0.0200 | 3.02 | 15.401 | 10 |
| 130 | F 29 | −0.0200 −0.0002 −0.0002 | 0.57 | 2.542 | 10 |
| 131 | F 29 | −0.0011 −0.0200 −0.0000 | 3.40 | 16.328 | 10 |
| 132 | F 29 | −0.0011 −0.0003 −0.0200 | 1.34 | 7.509 | 10 |
| 133 | F 31 | −0.0200 −0.0002 −0.0002 | 1.13 | 5.725 | 10 |
| 134 | F 31 | −0.0011 −0.0200 −0.0000 | 3.36 | 17.422 | 10 |
| 135 | F 31 | −0.0011 −0.0003 −0.0200 | 1.19 | 6.590 | 10 |
| 136 | F 33 | −0.0200 −0.0002 −0.0002 | 0.65 | 3.139 | 8 |
| 137 | F 33 | −0.0011 −0.0200 −0.0000 | 4.57 | 22.383 | 10 |
| 138 | F 33 | −0.0011 −0.0003 −0.0200 | 0.44 | 2.567 | 10 |
| 139 | F 35 | −0.0200 −0.0002 −0.0002 | 1.93 | 9.830 | 10 |
| 140 | F 35 | −0.0011 −0.0200 −0.0000 | 1.63 | 8.632 | 10 |
| 141 | F 35 | −0.0011 −0.0003 −0.0200 | 2.25 | 10.505 | 10 |
| 142 | F 37 | −0.0200 −0.0002 −0.0002 | 4.34 | 22.106 | 10 |
| 143 | F 37 | −0.0011 −0.0200 −0.0000 | 0.95 | 4.644 | 10 |
| 144 | F 37 | −0.0011 −0.0003 −0.0200 | 0.91 | 4.785 | 10 |
| 145 | F 39 | −0.0200 −0.0002 −0.0002 | 2.39 | 11.290 | 10 |
| 146 | F 39 | −0.0011 −0.0200 −0.0000 | 0.55 | 2.656 | 10 |
| 147 | F 39 | −0.0011 −0.0003 −0.0200 | 2.89 | 13.440 | 10 |
| 148 | Dy 43 | −0.0200 −0.0002 −0.0002 | 2.80 | 13.769 | 10 |
| 149 | Dy 43 | −0.0011 −0.0200 −0.0000 | 3.18 | 16.266 | 10 |
| 150 | Dy 43 | −0.0011 −0.0003 −0.0200 | 2.73 | 13.538 | 10 |
| 151 | Dy 45 | −0.0200 −0.0002 −0.0002 | 2.57 | 12.577 | 10 |
| 152 | Dy 45 | −0.0011 −0.0200 −0.0000 | 3.44 | 16.957 | 10 |
| 153 | Dy 45 | −0.0011 −0.0003 −0.0200 | 2.45 | 12.326 | 10 |
| 154 | Au 47 | −0.0200 −0.0002 −0.0002 | 5.51 | 27.525 | 10 |
| 155 | Au 47 | −0.0011 −0.0200 −0.0000 | 6.72 | 33.367 | 10 |
| 156 | Au 47 | −0.0011 −0.0003 −0.0200 | 8.92 | 44.456 | 10 |
| 157 | Au 49 | −0.0200 −0.0002 −0.0002 | 7.12 | 34.794 | 10 |
| 158 | Au 49 | −0.0011 −0.0200 −0.0000 | 4.60 | 23.347 | 10 |
| 159 | Au 49 | −0.0011 −0.0003 −0.0200 | 9.39 | 46.547 | 10 |
| 160 | Au 51 | −0.0200 −0.0002 −0.0002 | 9.31 | 46.754 | 10 |
| 161 | Au 51 | −0.0011 −0.0200 −0.0000 | 2.30 | 11.315 | 10 |
| 162 | Au 51 | −0.0011 −0.0003 −0.0200 | 9.78 | 49.077 | 10 |
| 163 | Au 53 | −0.0200 −0.0002 −0.0002 | 8.89 | 44.465 | 10 |
| 164 | Au 53 | −0.0011 −0.0200 −0.0000 | 9.15 | 45.856 | 10 |
| 165 | Au 53 | −0.0011 −0.0003 −0.0200 | 2.97 | 14.940 | 10 |
| 166 | Au 55 | −0.0200 −0.0002 −0.0002 | 8.84 | 43.747 | 10 |
| 167 | Au 55 | −0.0011 −0.0200 −0.0000 | 8.02 | 39.788 | 10 |
| 168 | Au 55 | −0.0011 −0.0003 −0.0200 | 4.48 | 22.718 | 10 |
| 169 | F 41 | −0.0200 −0.0002 −0.0002 | 2.08 | 10.418 | 10 |
| 170 | F 41 | −0.0011 −0.0200 −0.0000 | 2.26 | 11.310 | 10 |
| 171 | F 41 | −0.0011 −0.0003 −0.0200 | 0.77 | 3.851 | 10 |
| 172 | F 42 | −0.0200 −0.0002 −0.0002 | 1.70 | 8.535 | 10 |
| 173 | F 42 | −0.0011 −0.0200 −0.0000 | 2.25 | 11.302 | 10 |
| 174 | F 42 | −0.0011 −0.0003 −0.0200 | 1.06 | 5.291 | 10 |

## The run that the report quotes

```
DAV:   4    -0.858341913049E+03   -0.14772E-02   -0.87707E-03  9632   0.648E-01    0.695E-01
DAV:   5    -0.858341891583E+03    0.21466E-04   -0.22340E-03  9376   0.355E-01    0.160E-01
DAV:   6    -0.858341921535E+03   -0.29952E-04   -0.35890E-04  7928   0.147E-01    0.104E-01
DAV:   7    -0.858341925037E+03   -0.35018E-05   -0.80084E-05  8776   0.428E-02    0.406E-02
DAV:   8    -0.858341923108E+03    0.19294E-05   -0.77814E-06  4912   0.271E-02    0.168E-02
DAV:   9    -0.858341919745E+03    0.33628E-05   -0.63831E-06  4616   0.142E-02    0.136E-02
DAV:  10    -0.858341920002E+03   -0.25732E-06   -0.13998E-06  3496   0.955E-03
   1 F= -.85834192E+03 E0= -.85834192E+03  d E =-.626786E-69
```

```
  FREE ENERGIE OF THE ION-ELECTRON SYSTEM (eV)
  ---------------------------------------------------
  free  energy   TOTEN  =      -858.34192000 eV

  energy  without entropy=     -858.34192000  energy(sigma->0) =     -858.34192000
 POSITION                                       TOTAL-FORCE (eV/Angst)
 -----------------------------------------------------------------------------------
      0.34152      1.38282      4.97038        -0.004272     -0.000162     -0.001043
      8.50012      7.74937      6.81088         0.005333      0.003746     -0.000342
      1.15539      6.45928      0.84895        -0.001773     -0.004239      0.000659
      7.68625      2.67291     10.93232         0.001437      0.004928     -0.003088
      3.02640      1.91220      4.11863        -0.130702     -0.052191      0.187640
      5.81524      7.21999      7.66264        -0.003030      0.002008      0.002042
      0.86578      1.11245      2.22328        -0.009412     -0.009439      0.017667
      7.97586      8.01974      9.55799         0.006379      0.005247     -0.008586
      5.66449      2.47550      4.21645         0.210198      0.027033      0.295924
      3.17715      6.65669      7.56482         0.002777      0.002391      0.008545
      1.08646      6.47035      4.31512         0.005967      0.001586      0.001161
      7.75518      2.66184      7.46615        -0.006315     -0.001094     -0.003318
      1.16479      3.49137      3.63012         0.010545     -0.005735      0.013323
      7.67685      5.64082      8.15115        -0.006167      0.001687     -0.006690
      2.38997      3.71771     10.42294        -0.006310      0.007445     -0.004935
      6.45167      5.41448      1.35833         0.007369     -0.002894      0.003438
      3.16200      4.59971      5.18261         0.000066     -0.004601     -0.008516
      5.67964      4.53248      6.59865         0.000462     -0.004073      0.005634
      5.81883      2.62617      1.56646        -0.161778     -0.036180      0.226887
      3.02281      6.50601     10.21481         0.000055     -0.000564     -0.007371
      0.86509      3.58892      1.03029        -0.003875      0.011679      0.005703
      7.97656      5.54326     10.75097        -0.000487     -0.004656     -0.002057
      2.25189      3.84938      7.82154         0.002926     -0.000697     -0.008436
      6.58975      5.28280      3.95973        -0.005333     -0.002353      0.007271
      3.97691      2.43348      6.61809         0.002787     -0.001539     -0.004950
      4.86474      6.69871      5.16317        -0.007502      0.000952     -0.003703
      1.66484      1.13434      9.48886        -0.002848     -0.006768     -0.009993
      7.17680      7.99785      2.29240         0.003198      0.006187      0.009746
      3.15503      5.29687      2.15814         0.001019      0.006465      0.001227
      5.68661      3.83531      9.62312        -0.001547     -0.002163     -0.003101
      3.00203      8.58069      0.12911        -0.001367     -0.012852     -0.000507
      5.83961      0.55150     11.65216         0.003811      0.000812     -0.004395
      5.93574      0.80375      7.56843         0.002135      0.001956     -0.003132
      2.90590      8.32843      4.21284        -0.002454      0.001595      0.001042
      2.05626      0.79446      6.90741        -0.001693     -0.001135      0.000249
      6.78539      8.33772      4.87385         0.000749      0.006233     -0.003275
      4.87474      7.34938      1.49400        -0.000855     -0.000888      0.005674
      3.96691      1.78281     10.28727         0.000429     -0.000909     -0.008925
      3.17358      2.16572      1.27239         0.127528      0.011280      0.224954
      5.66807      6.96646     10.50887        -0.009790     -0.003736     -0.011562
      0.00000      0.00000      0.00000        -0.002330     -0.006122      0.000365
      0.54952      4.52857      5.85973         0.002382     -0.004300     -0.000812
      1.87325      2.85776      5.80462        -0.023212      0.015305      0.031479
      6.96839      6.27442      5.97665         0.001007      0.003193      0.004437
      2.00281      1.80573     11.67918         0.029564      0.010333      0.021758
      6.83883      7.32645      0.10209        -0.003662      0.009231     -0.001128
      7.46057      0.31549      3.59067         0.006462     -0.006622     -0.020776
      1.38107      8.81669      8.19060        -0.001325     -0.002278      0.009936
      1.18834      4.65157      9.22673         0.008923     -0.004368      0.014580
      7.65330      4.48062      2.55454        -0.010273     -0.001134     -0.030056
      4.39858      2.31189      2.81955        -0.043183      0.041445     -0.984574
      4.44412      6.82058      8.98168         0.001099     -0.002530      0.010001
      2.98823      6.50691      4.74364        -0.001562      0.002088     -0.003354
      5.85341      2.62527      7.03762         0.010609      0.000901      0.018922
      3.02819      6.91467      1.14824         0.005551      0.007000     -0.006300
      5.81345      2.21751     10.63303        -0.007711     -0.006503      0.024661
 -----------------------------------------------------------------------------------
    total drift:                                0.000006      0.000179      0.001167
```

## Frequencies at the wave vectors that the supercell holds, in THz

Further known sources of error: the phonons' missing dipole–dipole term.
